# A pull to the peak of the stress for S4: Na8Li7Ga7Cu8Br30

Its self-consistent runs, the preliminary ones and those for corrections included. Energies and band edges depend on the program, functional, cutoff and k-points. A gap that is reported also takes in k-points off these meshes. This build of our DFT code has its own zero of energy, so its totals and levels can't be compared with an earlier build's, and its gaps can differ too
| Program | Functional | Cutoff (eV) | Cell | Å³/atom | k-points | Energy (eV) | Band edges on its mesh (eV) | Pressure (GPa) | Largest force (eV/Å) |
| --- | --- | --- | --- | --- | --- | --- | --- | --- | --- |
| Our DFT code | r2scan+rvv10 | 500 | Na8Li7Cu8Ga7Br30 | 24.239 | 6 | −1564.99371 | −5.7634 −4.0563 | 0.000 | 0.0028 |
| Our DFT code | r2scan+rvv10 | 500 | Na8Li7Cu8Ga7Br30 | 24.239 | 19 | −1564.99448 | −5.7612 −4.0563 | −0.000 | 0.0027 |
| Our DFT code | r2scan+rvv10 | 500 | Na8Li7Cu8Ga7Br30 | 24.345 | 7 | −1564.98248 | −5.7411 −4.0659 | −0.121 | 0.0004 |
| Our DFT code | r2scan+rvv10 | 500 | Na8Li7Cu8Ga7Br30 | 24.589 | 7 | −1564.96596 | −5.7466 −4.0758 | −0.306 | 0.0011 |
| Our DFT code | r2scan+rvv10 | 500 | Na8Li7Cu8Ga7Br30 | 24.589 | 7 | −1564.96347 | −5.7561 −4.0531 | −0.328 | 0.0010 |
| Our DFT code | r2scan+rvv10 | 500 | Na8Li7Cu8Ga7Br30 | 24.344 | 7 | −1564.97207 | −5.7343 −4.0384 | −0.117 | 0.0008 |
| Our DFT code | r2scan+rvv10 | 500 | Na8Li7Cu8Ga7Br30 | 24.344 | 7 | −1564.97705 | −5.7538 −4.0897 | −0.105 | 0.0010 |
| Our DFT code | r2scan+rvv10 | 500 | Na8Li7Cu8Ga7Br30 | 24.344 | 7 | −1564.97537 | −5.7516 −4.0873 | −0.098 | 0.0018 |
| Our DFT code | r2scan+rvv10 | 500 | Na8Li7Cu8Ga7Br30 | 24.299 | 7 | −1564.98305 | −5.7432 −4.0769 | −0.073 | 0.0010 |
| Our DFT code | r2scan+rvv10 | 500 | Na8Li7Cu8Ga7Br30 | 24.301 | 7 | −1564.98316 | −5.7457 −4.0816 | −0.071 | 0.0005 |
| Our DFT code | r2scan+rvv10 | 500 | Na8Li7Cu8Ga7Br30 | 24.312 | 7 | −1564.98322 | −5.7465 −4.0820 | −0.080 | 0.0005 |
| Our DFT code | r2scan+rvv10 | 500 | Na8Li7Cu8Ga7Br30 | 24.511 | 7 | −1564.82694 | −5.7168 −4.1878 | −0.263 | 0.0010 |
| Our DFT code | r2scan+rvv10 | 500 | Na8Li7Cu8Ga7Br30 | 24.521 | 7 | −1564.83067 | −5.7167 −4.1799 | −0.276 | 0.0016 |
| Our DFT code | r2scan+rvv10 | 500 | Na8Li7Cu8Ga7Br30 | 24.533 | 7 | −1564.83073 | −5.7175 −4.1816 | −0.286 | 0.0006 |
| Our DFT code | r2scan+rvv10 | 500 | Na8Li7Cu8Ga7Br30 | 24.790 | 7 | −1564.41350 | −5.6737 −4.1526 | −0.336 | 0.0011 |
| Our DFT code | r2scan+rvv10 | 500 | Na8Li7Cu8Ga7Br30 | 24.973 | 7 | −1564.42183 | −5.6702 −4.1538 | −0.483 | 0.0010 |
| Our DFT code | r2scan+rvv10 | 500 | Na8Li7Cu8Ga7Br30 | 25.381 | 7 | −1563.86441 | −5.6256 −4.0711 | −0.513 | 0.0022 |
| Our DFT code | r2scan+rvv10 | 500 | Na8Li7Cu8Ga7Br30 | 25.466 | 7 | −1563.87495 | −5.6033 −4.0449 | −0.553 | 0.0005 |
| Our DFT code | r2scan+rvv10 | 500 | Na8Li7Cu8Ga7Br30 | 25.564 | 7 | −1563.89223 | −5.5797 −4.0081 | −0.579 | 0.0010 |
| Our DFT code | r2scan+rvv10 | 500 | Na8Li7Cu8Ga7Br30 | 25.503 | 7 | −1563.89790 | −5.5722 −4.0101 | −0.547 | 0.0012 |
| Our DFT code | r2scan+rvv10 | 500 | Na8Li7Cu8Ga7Br30 | 25.428 | 7 | −1563.90160 | −5.5650 −4.0037 | −0.489 | 0.0009 |
| Our DFT code | r2scan+rvv10 | 500 | Na8Li7Cu8Ga7Br30 | 25.834 | 7 | −1563.53623 | −5.6446 −4.2655 | −0.368 | 0.0009 |
| Our DFT code | r2scan+rvv10 | 500 | Na8Li7Cu8Ga7Br30 | 25.989 | 7 | −1563.54496 | −5.6530 −4.2712 | −0.473 | 0.0005 |
| Our DFT code | r2scan+rvv10 | 500 | Na8Li7Cu8Ga7Br30 | 25.994 | 7 | −1563.54488 | −5.6528 −4.2698 | −0.475 | 0.0008 |
| Our DFT code | r2scan+rvv10 | 500 | Na8Li7Cu8Ga7Br30 | 26.514 | 7 | −1563.05838 | −5.6708 −4.2985 | −0.478 | 0.0015 |
| Our DFT code | r2scan+rvv10 | 500 | Na8Li7Cu8Ga7Br30 | 26.492 | 7 | −1563.08620 | −5.6701 −4.3271 | −0.463 | 0.0016 |
| Our DFT code | r2scan+rvv10 | 500 | Na8Li7Cu8Ga7Br30 | 26.482 | 7 | −1563.08017 | −5.6578 −4.3097 | −0.460 | 0.0009 |
| Our DFT code | r2scan+rvv10 | 500 | Na8Li7Cu8Ga7Br30 | 26.490 | 7 | −1563.09215 | −5.6637 −4.3148 | −0.460 | 0.0026 |
| Our DFT code | r2scan+rvv10 | 500 | Na8Li7Cu8Ga7Br30 | 26.492 | 7 | −1563.09286 | −5.6639 −4.3134 | −0.457 | 0.0009 |
| Our DFT code | r2scan+rvv10 | 500 | Na8Li7Cu8Ga7Br30 | 26.499 | 7 | −1563.09294 | −5.6636 −4.3103 | −0.458 | 0.0010 |
